# Tests for magnetic moments: Na2Cu4TeCl8

The nominal charges in Na2Cu4TeCl8 are Na +1, Cu +2, Te -2 and Cl -1.

Our DFT code, spin-polarised r²SCAN+U with U in eV of Cu 2.11 (matched to HSE06), polymorph F1 (state F1-1), seeded moments: free atoms (some lines and columns)
Crystal: 15 atoms, lattice volume = 340.630 Å³
Starting moments: Σ|m| = 4 μB on 4 of 15 sites
SCF iter   1: F=-45151.160549 eV  dr2=4.05e1  M=0.000 μB ∫|m|=0.418 μB
SCF iter   2: F=-45174.154930 eV  dr2=8.78e0  M=0.000 μB ∫|m|=0.463 μB
SCF iter  11: F=-45178.743546 eV  dr2=5.56e-5  M=0.000 μB ∫|m|=0.017 μB
SCF iter  21: F=-45178.743601 eV  dr2=5.31e-11  M=0.000 μB ∫|m|=0.000 μB
SCF converged after 21 iterations
Magnetization: 0.0000 μB (83.0000 up, 83.0000 down)
Absolute magnetization: 0.0000 μB (∫|ρ↑−ρ↓|, with the PAW one-centre terms)
E sigma→0 (E₀):  -45178.743601 eV

Our DFT code, spin-polarised r²SCAN+U with U in eV of Cu 2.11 (matched to HSE06), polymorph F1 (state F1-1), seeded moments: nominal charges (some lines and columns)
Crystal: 15 atoms, lattice volume = 340.630 Å³
Starting moments: Σ|m| = 3.8 μB on 4 of 15 sites
SCF iter   1: dr2=4.03e1  M=0.000 μB ∫|m|=0.438 μB
SCF iter   2: dr2=8.40e0  M=0.000 μB ∫|m|=0.623 μB
SCF iter  13: F=-45178.739296 eV  dr2=2.62e-3  M=0.000 μB ∫|m|=0.151 μB
SCF iter  25: F=-45178.743601 eV  dr2=6.00e-10  M=0.000 μB ∫|m|=0.000 μB
SCF converged after 25 iterations
Magnetization: 0.0000 μB (83.0000 up, 83.0000 down)
Absolute magnetization: 0.0000 μB (∫|ρ↑−ρ↓|, with the PAW one-centre terms)
E sigma→0 (E₀):  -45178.743601 eV

Our DFT code, spin-polarised r²SCAN+U with U in eV of Cu 2.11 (matched to HSE06), polymorph F1 (state F1-1), a start without moments: last state (some lines and columns)
Crystal: 15 atoms, lattice volume = 340.630 Å³
SCF iter   1: dr2=3.51e1  M=0.000 μB ∫|m|=0.000 μB
SCF iter   2: dr2=7.34e0  M=0.000 μB ∫|m|=0.000 μB
SCF iter   7: dr2=5.72e-3  M=0.000 μB ∫|m|=0.000 μB
SCF iter  13: F=-45178.743600 eV  dr2=3.05e-6  M=0.000 μB ∫|m|=0.000 μB
SCF converged after 13 iterations
Magnetization: 0.0000 μB (83.0000 up, 83.0000 down)
Absolute magnetization: 0.0000 μB (∫|ρ↑−ρ↓|)
E sigma→0 (E₀):  -45178.743600 eV

Our DFT code, spin-polarised r²SCAN+U with U in eV of Cu 2.12 (matched to HSE06), polymorph S1, seeded moments: free atoms (some lines and columns)
Crystal: 30 atoms, lattice volume = 663.289 Å³
Starting moments: Σ|m| = 8 μB on 8 of 30 sites
SCF iter   1: F=-90306.649981 eV  dr2=7.60e1  M=0.000 μB ∫|m|=0.841 μB
SCF iter   2: F=-90349.202487 eV  dr2=1.70e1  M=0.000 μB ∫|m|=0.906 μB
SCF iter  11: F=-90357.797394 eV  dr2=9.06e-5  M=0.000 μB ∫|m|=0.024 μB
SCF iter  20: F=-90357.797456 eV  dr2=6.04e-10  M=0.000 μB ∫|m|=0.000 μB
SCF converged after 20 iterations
Magnetization: 0.0000 μB (166.0000 up, 166.0000 down)
Absolute magnetization: 0.0001 μB (∫|ρ↑−ρ↓|, with the PAW one-centre terms)
E sigma→0 (E₀):  -90357.797456 eV

Our DFT code, spin-polarised r²SCAN+U with U in eV of Cu 2.12 (matched to HSE06), polymorph S1, seeded moments: nominal charges (some lines and columns)
Crystal: 30 atoms, lattice volume = 663.289 Å³
Starting moments: Σ|m| = 7.6 μB on 8 of 30 sites
SCF iter   1: dr2=7.53e1  M=0.000 μB ∫|m|=0.906 μB
SCF iter   2: dr2=1.64e1  M=0.000 μB ∫|m|=1.239 μB
SCF iter  13: F=-90357.788514 eV  dr2=9.95e-3  M=0.000 μB ∫|m|=0.250 μB
SCF iter  24: F=-90357.797456 eV  dr2=2.88e-9  M=0.000 μB ∫|m|=0.000 μB
SCF converged after 24 iterations
Magnetization: 0.0000 μB (166.0000 up, 166.0000 down)
Absolute magnetization: 0.0000 μB (∫|ρ↑−ρ↓|, with the PAW one-centre terms)
E sigma→0 (E₀):  -90357.797456 eV

Our DFT code, spin-polarised r²SCAN+U with U in eV of Cu 2.12 (matched to HSE06), polymorph S1, a start without moments: last state (some lines and columns)
Crystal: 30 atoms, lattice volume = 663.289 Å³
SCF iter   1: dr2=6.08e1  M=0.000 μB ∫|m|=0.000 μB
SCF iter   2: dr2=1.31e1  M=0.000 μB ∫|m|=0.000 μB
SCF iter   8: dr2=1.18e-3  M=0.000 μB ∫|m|=0.000 μB
SCF iter  14: F=-90357.797451 eV  dr2=5.69e-6  M=0.000 μB ∫|m|=0.000 μB
SCF converged after 14 iterations
Magnetization: 0.0000 μB (166.0000 up, 166.0000 down)
Absolute magnetization: 0.0000 μB (∫|ρ↑−ρ↓|)
E sigma→0 (E₀):  -90357.797451 eV

Our DFT code, spin-polarised r²SCAN+U with U in eV of Cu 2.07 (matched to HSE06), polymorph F2 (state F2-1), seeded moments: free atoms (some lines and columns)
Crystal: 30 atoms, lattice volume = 669.328 Å³
Starting moments: Σ|m| = 8 μB on 8 of 30 sites
SCF iter   1: F=-90305.585581 eV  dr2=7.78e1  M=0.000 μB ∫|m|=0.804 μB
SCF iter   2: F=-90349.333534 eV  dr2=1.70e1  M=0.000 μB ∫|m|=0.879 μB
SCF iter  11: F=-90357.926598 eV  dr2=5.75e-4  M=0.000 μB ∫|m|=0.032 μB
SCF iter  20: F=-90357.926862 eV  dr2=1.05e-9  M=0.000 μB ∫|m|=0.000 μB
SCF converged after 20 iterations
Magnetization: 0.0000 μB (166.0000 up, 166.0000 down)
Absolute magnetization: 0.0001 μB (∫|ρ↑−ρ↓|, with the PAW one-centre terms)
E sigma→0 (E₀):  -90357.926862 eV

Our DFT code, spin-polarised r²SCAN+U with U in eV of Cu 2.07 (matched to HSE06), polymorph F2 (state F2-1), seeded moments: nominal charges (some lines and columns)
Crystal: 30 atoms, lattice volume = 669.328 Å³
Starting moments: Σ|m| = 7.6 μB on 8 of 30 sites
SCF iter   1: dr2=7.78e1  M=0.000 μB ∫|m|=0.768 μB
SCF iter   2: dr2=1.67e1  M=0.000 μB ∫|m|=0.924 μB
SCF iter  13: F=-90357.923227 eV  dr2=6.03e-3  M=0.000 μB ∫|m|=0.127 μB
SCF iter  25: F=-90357.926862 eV  dr2=5.05e-10  M=0.000 μB ∫|m|=0.000 μB
SCF converged after 25 iterations
Magnetization: 0.0000 μB (166.0000 up, 166.0000 down)
Absolute magnetization: 0.0000 μB (∫|ρ↑−ρ↓|, with the PAW one-centre terms)
E sigma→0 (E₀):  -90357.926862 eV

Our DFT code, spin-polarised r²SCAN+U with U in eV of Cu 2.07 (matched to HSE06), polymorph F2 (state F2-1), a start without moments: last state (some lines and columns)
Crystal: 30 atoms, lattice volume = 669.328 Å³
SCF iter   1: dr2=6.31e1  M=0.000 μB ∫|m|=0.000 μB
SCF iter   2: dr2=1.32e1  M=0.000 μB ∫|m|=0.000 μB
SCF iter   7: dr2=6.76e-3  M=0.000 μB ∫|m|=0.000 μB
SCF iter  13: F=-90357.926861 eV  dr2=3.14e-6  M=0.000 μB ∫|m|=0.000 μB
SCF converged after 13 iterations
Magnetization: 0.0000 μB (166.0000 up, 166.0000 down)
Absolute magnetization: 0.0000 μB (∫|ρ↑−ρ↓|)
E sigma→0 (E₀):  -90357.926861 eV

Our DFT code, spin-polarised r²SCAN+U with U in eV of Cu 2.09 (matched to HSE06), polymorph S14, seeded moments: free atoms (some lines and columns)
Crystal: 60 atoms, lattice volume = 1336.566 Å³
Starting moments: Σ|m| = 16 μB on 16 of 60 sites
SCF iter   1: F=-180609.935084 eV  dr2=1.57e2  M=0.000 μB ∫|m|=1.610 μB
SCF iter   2: F=-180697.834140 eV  dr2=3.46e1  M=0.000 μB ∫|m|=1.759 μB
SCF iter  11: F=-180715.580618 eV  dr2=7.68e-4  M=0.000 μB ∫|m|=0.059 μB
SCF iter  21: F=-180715.580991 eV  dr2=7.62e-10  M=0.000 μB ∫|m|=0.000 μB
SCF converged after 21 iterations
Magnetization: 0.0000 μB (332.0000 up, 332.0000 down)
Absolute magnetization: 0.0001 μB (∫|ρ↑−ρ↓|, with the PAW one-centre terms)
E sigma→0 (E₀):  -180715.580991 eV

Our DFT code, spin-polarised r²SCAN+U with U in eV of Cu 2.09 (matched to HSE06), polymorph S14, seeded moments: nominal charges (some lines and columns)
Crystal: 60 atoms, lattice volume = 1336.566 Å³
Starting moments: Σ|m| = 15.2 μB on 16 of 60 sites
SCF iter   1: dr2=1.57e2  M=0.000 μB ∫|m|=1.521 μB
SCF iter   2: dr2=3.41e1  M=0.000 μB ∫|m|=1.816 μB
SCF iter  13: F=-180715.571744 eV  dr2=1.42e-2  M=0.000 μB ∫|m|=0.266 μB
SCF iter  25: F=-180715.580991 eV  dr2=2.65e-9  M=0.000 μB ∫|m|=0.000 μB
SCF converged after 25 iterations
Magnetization: 0.0000 μB (332.0000 up, 332.0000 down)
Absolute magnetization: 0.0001 μB (∫|ρ↑−ρ↓|, with the PAW one-centre terms)
E sigma→0 (E₀):  -180715.580991 eV

Our DFT code, spin-polarised r²SCAN+U with U in eV of Cu 2.09 (matched to HSE06), polymorph S14, a start without moments: last state (some lines and columns)
Crystal: 60 atoms, lattice volume = 1336.566 Å³
SCF iter   1: dr2=1.24e2  M=0.000 μB ∫|m|=0.000 μB
SCF iter   2: dr2=2.60e1  M=0.000 μB ∫|m|=0.000 μB
SCF iter   7: dr2=1.31e-2  M=0.000 μB ∫|m|=0.000 μB
SCF iter  13: F=-180715.580988 eV  dr2=8.92e-6  M=0.000 μB ∫|m|=0.000 μB
SCF converged after 13 iterations
Magnetization: 0.0000 μB (332.0000 up, 332.0000 down)
Absolute magnetization: 0.0000 μB (∫|ρ↑−ρ↓|)
E sigma→0 (E₀):  -180715.580988 eV

Our DFT code, spin-polarised r²SCAN+U with U in eV of Cu 2.11 (matched to HSE06), polymorph S24, seeded moments: free atoms (some lines and columns)
Crystal: 60 atoms, lattice volume = 1314.395 Å³
Starting moments: Σ|m| = 16 μB on 16 of 60 sites
SCF iter   1: F=-180614.275175 eV  dr2=1.51e2  M=0.000 μB ∫|m|=1.664 μB
SCF iter   2: F=-180698.649464 eV  dr2=3.34e1  M=0.000 μB ∫|m|=1.800 μB
SCF iter  11: F=-180715.445076 eV  dr2=2.55e-4  M=0.000 μB ∫|m|=0.056 μB
SCF iter  21: F=-180715.445278 eV  dr2=2.73e-10  M=0.000 μB ∫|m|=0.000 μB
SCF converged after 21 iterations
Magnetization: 0.0000 μB (332.0000 up, 332.0000 down)
Absolute magnetization: 0.0001 μB (∫|ρ↑−ρ↓|, with the PAW one-centre terms)
E sigma→0 (E₀):  -180715.445278 eV

Our DFT code, spin-polarised r²SCAN+U with U in eV of Cu 2.11 (matched to HSE06), polymorph S24, seeded moments: nominal charges (some lines and columns)
Crystal: 60 atoms, lattice volume = 1314.395 Å³
Starting moments: Σ|m| = 15.2 μB on 16 of 60 sites
SCF iter   1: dr2=1.50e2  M=0.000 μB ∫|m|=1.738 μB
SCF iter   2: dr2=3.24e1  M=0.000 μB ∫|m|=2.339 μB
SCF iter  13: F=-180715.429793 eV  dr2=1.63e-2  M=0.000 μB ∫|m|=0.477 μB
SCF iter  24: F=-180715.445278 eV  dr2=4.84e-9  M=0.000 μB ∫|m|=0.000 μB
SCF converged after 24 iterations
Magnetization: 0.0000 μB (332.0000 up, 332.0000 down)
Absolute magnetization: 0.0001 μB (∫|ρ↑−ρ↓|, with the PAW one-centre terms)
E sigma→0 (E₀):  -180715.445278 eV

Our DFT code, spin-polarised r²SCAN+U with U in eV of Cu 2.11 (matched to HSE06), polymorph S24, a start without moments: last state (some lines and columns)
Crystal: 60 atoms, lattice volume = 1314.395 Å³
SCF iter   1: dr2=1.22e2  M=0.000 μB ∫|m|=0.000 μB
SCF iter   2: dr2=2.61e1  M=0.000 μB ∫|m|=0.000 μB
SCF iter   7: dr2=1.52e-2  M=0.000 μB ∫|m|=0.000 μB
SCF iter  13: F=-180715.445276 eV  dr2=6.87e-6  M=0.000 μB ∫|m|=0.000 μB
SCF converged after 13 iterations
Magnetization: 0.0000 μB (332.0000 up, 332.0000 down)
Absolute magnetization: 0.0000 μB (∫|ρ↑−ρ↓|)
E sigma→0 (E₀):  -180715.445276 eV

Our DFT code, spin-polarised r²SCAN+U with U in eV of Cu 2.1 (matched to HSE06), polymorph S3, seeded moments: free atoms (some lines and columns)
Crystal: 30 atoms, lattice volume = 675.494 Å³
Starting moments: Σ|m| = 8 μB on 8 of 30 sites
SCF iter   1: F=-90307.607486 eV  dr2=7.53e1  M=0.000 μB ∫|m|=0.813 μB
SCF iter   2: F=-90349.719296 eV  dr2=1.65e1  M=0.000 μB ∫|m|=0.885 μB
SCF iter  11: F=-90357.916958 eV  dr2=1.55e-4  M=0.000 μB ∫|m|=0.024 μB
SCF iter  21: F=-90357.917050 eV  dr2=1.22e-10  M=0.000 μB ∫|m|=0.000 μB
SCF converged after 21 iterations
Magnetization: 0.0000 μB (166.0000 up, 166.0000 down)
Absolute magnetization: 0.0000 μB (∫|ρ↑−ρ↓|, with the PAW one-centre terms)
E sigma→0 (E₀):  -90357.917050 eV

Our DFT code, spin-polarised r²SCAN+U with U in eV of Cu 2.1 (matched to HSE06), polymorph S3, seeded moments: nominal charges (some lines and columns)
Crystal: 30 atoms, lattice volume = 675.494 Å³
Starting moments: Σ|m| = 7.6 μB on 8 of 30 sites
SCF iter   1: dr2=7.50e1  M=0.000 μB ∫|m|=0.818 μB
SCF iter   2: dr2=1.61e1  M=0.000 μB ∫|m|=1.066 μB
SCF iter  13: F=-90357.911560 eV  dr2=6.18e-3  M=0.000 μB ∫|m|=0.187 μB
SCF iter  24: F=-90357.917050 eV  dr2=4.71e-9  M=0.000 μB ∫|m|=0.000 μB
SCF converged after 24 iterations
Magnetization: 0.0000 μB (166.0000 up, 166.0000 down)
Absolute magnetization: 0.0000 μB (∫|ρ↑−ρ↓|, with the PAW one-centre terms)
E sigma→0 (E₀):  -90357.917050 eV

Our DFT code, spin-polarised r²SCAN+U with U in eV of Cu 2.1 (matched to HSE06), polymorph S3, a start without moments: last state (some lines and columns)
Crystal: 30 atoms, lattice volume = 675.494 Å³
SCF iter   1: dr2=6.25e1  M=0.000 μB ∫|m|=0.000 μB
SCF iter   2: dr2=1.33e1  M=0.000 μB ∫|m|=0.000 μB
SCF iter   7: dr2=7.25e-3  M=0.000 μB ∫|m|=0.000 μB
SCF iter  13: F=-90357.917049 eV  dr2=4.05e-6  M=0.000 μB ∫|m|=0.000 μB
SCF converged after 13 iterations
Magnetization: 0.0000 μB (166.0000 up, 166.0000 down)
Absolute magnetization: 0.0000 μB (∫|ρ↑−ρ↓|)
E sigma→0 (E₀):  -90357.917049 eV

Our DFT code, spin-polarised r²SCAN+U with U in eV of Cu 2.11 (matched to HSE06), polymorph S4, seeded moments: free atoms (some lines and columns)
Crystal: 30 atoms, lattice volume = 661.627 Å³
Starting moments: Σ|m| = 8 μB on 8 of 30 sites
SCF iter   1: F=-90306.508465 eV  dr2=7.61e1  M=0.000 μB ∫|m|=0.819 μB
SCF iter   2: F=-90349.462098 eV  dr2=1.64e1  M=0.000 μB ∫|m|=0.907 μB
SCF iter  11: F=-90357.798944 eV  dr2=1.74e-4  M=0.000 μB ∫|m|=0.018 μB
SCF iter  20: F=-90357.799015 eV  dr2=7.84e-10  M=0.000 μB ∫|m|=0.000 μB
SCF converged after 20 iterations
Magnetization: 0.0000 μB (166.0000 up, 166.0000 down)
Absolute magnetization: 0.0001 μB (∫|ρ↑−ρ↓|, with the PAW one-centre terms)
E sigma→0 (E₀):  -90357.799015 eV

Our DFT code, spin-polarised r²SCAN+U with U in eV of Cu 2.11 (matched to HSE06), polymorph S4, seeded moments: nominal charges (some lines and columns)
Crystal: 30 atoms, lattice volume = 661.627 Å³
Starting moments: Σ|m| = 7.6 μB on 8 of 30 sites
SCF iter   1: dr2=7.59e1  M=0.000 μB ∫|m|=0.816 μB
SCF iter   2: dr2=1.58e1  M=0.000 μB ∫|m|=1.102 μB
SCF iter  14: F=-90357.798082 eV  dr2=3.84e-4  M=0.000 μB ∫|m|=0.089 μB
SCF iter  26: F=-90357.799015 eV  dr2=1.14e-10  M=0.000 μB ∫|m|=0.000 μB
SCF converged after 26 iterations
Magnetization: 0.0000 μB (166.0000 up, 166.0000 down)
Absolute magnetization: 0.0000 μB (∫|ρ↑−ρ↓|, with the PAW one-centre terms)
E sigma→0 (E₀):  -90357.799015 eV

Our DFT code, spin-polarised r²SCAN+U with U in eV of Cu 2.11 (matched to HSE06), polymorph S4, a start without moments: last state (some lines and columns)
Crystal: 30 atoms, lattice volume = 661.627 Å³
SCF iter   1: dr2=6.46e1  M=0.000 μB ∫|m|=0.000 μB
SCF iter   2: dr2=1.33e1  M=0.000 μB ∫|m|=0.000 μB
SCF iter   7: dr2=7.64e-3  M=0.000 μB ∫|m|=0.000 μB
SCF iter  13: F=-90357.799014 eV  dr2=4.96e-6  M=0.000 μB ∫|m|=0.000 μB
SCF converged after 13 iterations
Magnetization: 0.0000 μB (166.0000 up, 166.0000 down)
Absolute magnetization: 0.0000 μB (∫|ρ↑−ρ↓|)
E sigma→0 (E₀):  -90357.799014 eV

Our DFT code, spin-polarised r²SCAN+U with U in eV of Cu 2.1 (matched to HSE06), polymorph S5, seeded moments: free atoms (some lines and columns)
Crystal: 30 atoms, lattice volume = 661.592 Å³
Starting moments: Σ|m| = 8 μB on 8 of 30 sites
SCF iter   1: F=-90306.945348 eV  dr2=7.56e1  M=0.000 μB ∫|m|=0.834 μB
SCF iter   2: F=-90349.303772 eV  dr2=1.68e1  M=0.000 μB ∫|m|=0.903 μB
SCF iter  11: F=-90357.768954 eV  dr2=1.12e-4  M=0.000 μB ∫|m|=0.027 μB
SCF iter  21: F=-90357.769040 eV  dr2=1.29e-10  M=0.000 μB ∫|m|=0.000 μB
SCF converged after 21 iterations
Magnetization: 0.0000 μB (166.0000 up, 166.0000 down)
Absolute magnetization: 0.0000 μB (∫|ρ↑−ρ↓|, with the PAW one-centre terms)
E sigma→0 (E₀):  -90357.769040 eV

Our DFT code, spin-polarised r²SCAN+U with U in eV of Cu 2.1 (matched to HSE06), polymorph S5, seeded moments: nominal charges (some lines and columns)
Crystal: 30 atoms, lattice volume = 661.592 Å³
Starting moments: Σ|m| = 7.6 μB on 8 of 30 sites
SCF iter   1: dr2=7.50e1  M=0.000 μB ∫|m|=0.882 μB
SCF iter   2: dr2=1.63e1  M=0.000 μB ∫|m|=1.198 μB
SCF iter  13: F=-90357.760828 eV  dr2=8.52e-3  M=0.000 μB ∫|m|=0.251 μB
SCF iter  24: F=-90357.769040 eV  dr2=3.31e-9  M=0.000 μB ∫|m|=0.000 μB
SCF converged after 24 iterations
Magnetization: 0.0000 μB (166.0000 up, 166.0000 down)
Absolute magnetization: 0.0001 μB (∫|ρ↑−ρ↓|, with the PAW one-centre terms)
E sigma→0 (E₀):  -90357.769040 eV

Our DFT code, spin-polarised r²SCAN+U with U in eV of Cu 2.1 (matched to HSE06), polymorph S5, a start without moments: last state (some lines and columns)
Crystal: 30 atoms, lattice volume = 661.592 Å³
SCF iter   1: dr2=6.10e1  M=0.000 μB ∫|m|=0.000 μB
SCF iter   2: dr2=1.30e1  M=0.000 μB ∫|m|=0.000 μB
SCF iter   7: dr2=8.19e-3  M=0.000 μB ∫|m|=0.000 μB
SCF iter  13: F=-90357.769039 eV  dr2=5.07e-6  M=0.000 μB ∫|m|=0.000 μB
SCF converged after 13 iterations
Magnetization: 0.0000 μB (166.0000 up, 166.0000 down)
Absolute magnetization: 0.0000 μB (∫|ρ↑−ρ↓|, with the PAW one-centre terms)
E sigma→0 (E₀):  -90357.769039 eV

Our DFT code, spin-polarised r²SCAN+U with U in eV of Cu 2.05 (matched to HSE06), polymorph S6, seeded moments: free atoms (some lines and columns)
Crystal: 30 atoms, lattice volume = 662.638 Å³
Starting moments: Σ|m| = 8 μB on 8 of 30 sites
SCF iter   1: F=-90306.315295 eV  dr2=7.65e1  M=0.000 μB ∫|m|=0.799 μB
SCF iter   2: F=-90349.636445 eV  dr2=1.63e1  M=0.000 μB ∫|m|=0.888 μB
SCF iter  11: F=-90357.891141 eV  dr2=1.13e-3  M=0.000 μB ∫|m|=0.041 μB
SCF iter  20: F=-90357.891633 eV  dr2=7.27e-10  M=0.000 μB ∫|m|=0.000 μB
SCF converged after 20 iterations
Magnetization: 0.0000 μB (166.0000 up, 166.0000 down)
Absolute magnetization: 0.0001 μB (∫|ρ↑−ρ↓|, with the PAW one-centre terms)
E sigma→0 (E₀):  -90357.891633 eV

Our DFT code, spin-polarised r²SCAN+U with U in eV of Cu 2.05 (matched to HSE06), polymorph S6, seeded moments: nominal charges (some lines and columns)
Crystal: 30 atoms, lattice volume = 662.638 Å³
Starting moments: Σ|m| = 7.6 μB on 8 of 30 sites
SCF iter   1: dr2=7.65e1  M=0.000 μB ∫|m|=0.769 μB
SCF iter   2: dr2=1.59e1  M=0.000 μB ∫|m|=0.964 μB
SCF iter  13: F=-90357.888870 eV  dr2=2.56e-3  M=0.000 μB ∫|m|=0.168 μB
SCF iter  24: F=-90357.891633 eV  dr2=1.04e-9  M=0.000 μB ∫|m|=0.000 μB
SCF converged after 24 iterations
Magnetization: 0.0000 μB (166.0000 up, 166.0000 down)
Absolute magnetization: 0.0001 μB (∫|ρ↑−ρ↓|, with the PAW one-centre terms)
E sigma→0 (E₀):  -90357.891633 eV

Our DFT code, spin-polarised r²SCAN+U with U in eV of Cu 2.05 (matched to HSE06), polymorph S6, a start without moments: last state (some lines and columns)
Crystal: 30 atoms, lattice volume = 662.638 Å³
SCF iter   1: dr2=6.07e1  M=0.000 μB ∫|m|=0.000 μB
SCF iter   2: dr2=1.23e1  M=0.000 μB ∫|m|=0.000 μB
SCF iter   7: dr2=6.08e-3  M=0.000 μB ∫|m|=0.000 μB
SCF iter  13: F=-90357.891632 eV  dr2=2.67e-6  M=0.000 μB ∫|m|=0.000 μB
SCF converged after 13 iterations
Magnetization: 0.0000 μB (166.0000 up, 166.0000 down)
Absolute magnetization: 0.0000 μB (∫|ρ↑−ρ↓|)
E sigma→0 (E₀):  -90357.891632 eV
